# Excerpts of the magnetic runs: Cr2SnCl10 (part 1 of 4)

The nominal charges in Cr2SnCl10 are Cr +3, Sn +4 and Cl -1.

Starting structure, polymorph S1, as r²SCAN+rVV10 relaxed it
atoms  volume (Å³ an atom)
26     27.190

Our DFT code, linear response in r²SCAN+U, polymorph S1, in a first state, with U in = Cr 4.0 eV, cell repeated 2×1×1
Crystal: 52 atoms, lattice volume = 1413.874 Å³
Cr (atom 20 and its equivalents): n₀ = 4.3878, χ₀ = -0.2865 eV⁻¹, χ = -0.1421 eV⁻¹, U = 3.545 eV
Cr (atom 21 and its equivalents): n₀ = 4.3878, χ₀ = -0.2865 eV⁻¹, χ = -0.1421 eV⁻¹, U = 3.545 eV
Cr (atom 22 and its equivalents): n₀ = 4.3884, χ₀ = -0.2865 eV⁻¹, χ = -0.1423 eV⁻¹, U = 3.539 eV
Cr (atom 23 and its equivalents): n₀ = 4.3883, χ₀ = -0.2865 eV⁻¹, χ = -0.1423 eV⁻¹, U = 3.539 eV

Our DFT code, linear response in r²SCAN+U, polymorph S1, in the lowest state of the search below, with U in = Cr 3.54 eV, cell repeated 2×1×1
Crystal: 52 atoms, lattice volume = 1413.874 Å³
Cr (atom 20 and its equivalents): n₀ = 4.4002, χ₀ = -0.2907 eV⁻¹, χ = -0.1434 eV⁻¹, U = 3.531 eV
Cr (atom 21 and its equivalents): n₀ = 4.4002, χ₀ = -0.2907 eV⁻¹, χ = -0.1434 eV⁻¹, U = 3.531 eV
Cr (atom 22 and its equivalents): n₀ = 4.4008, χ₀ = -0.2907 eV⁻¹, χ = -0.1436 eV⁻¹, U = 3.525 eV
Cr (atom 23 and its equivalents): n₀ = 4.4008, χ₀ = -0.2907 eV⁻¹, χ = -0.1436 eV⁻¹, U = 3.525 eV

U by element, polymorph S1. The U used comes from the state before the last search, as the mean over that element's sites, and the last column is how far it moves when recalculated in that search's lowest state
element  U used (eV)  from             change (eV)
Cr       3.54         linear response  -0.01

Occupation-matrix control in r²SCAN+U, polymorph S1, Cr with 3 electrons: 12 of 12 starts converged (the shell has 10 high-spin fillings), and the lowest 10 are listed
start                  above lowest (eV an ion)  gap (eV)  moments (μB)
↑ xz yz xy, ↓ none     0.0000                    3.07      Cr |m| 2.83 to 2.83
↑ z2 xz yz, ↓ none     0.0000                    3.07      Cr |m| 2.83 to 2.83
↑ z2 xz xy, ↓ none     0.0000                    3.08      Cr |m| 2.83 to 2.83
↑ z2 yz xy, ↓ none     0.0000                    3.08      Cr |m| 2.83 to 2.83
↑ xz x2-y2 xy, ↓ none  0.0000                    3.07      Cr |m| 2.83 to 2.83
↑ yz x2-y2 xy, ↓ none  0.0000                    3.07      Cr |m| 2.83 to 2.83
↑ z2 xz x2-y2, ↓ none  0.0000                    3.07      Cr |m| 2.83 to 2.83
↑ z2 yz x2-y2, ↓ none  0.0000                    3.07      Cr |m| 2.83 to 2.83
↑ z2 x2-y2 xy, ↓ none  0.0000                    3.08      Cr |m| 2.83 to 2.83
↑ xz yz x2-y2, ↓ none  0.8679                    0.58      Cr |m| 2.67 to 2.82

Our DFT code, U-ramping in r²SCAN+U, polymorph S1 (some columns)
ramp step   1: up U = 0.0000 eV  F+E_penalty+E_count = -47313.91388324 eV  (n_scf = 19, accepted)
ramp step   2: up U = 0.2500 eV  F+E_penalty+E_count = -47313.34031928 eV  (n_scf = 11, accepted)
ramp step   3: up U = 0.5000 eV  F+E_penalty+E_count = -47312.77036318 eV  (n_scf = 11, accepted)
ramp step   4: up U = 1.0000 eV  F+E_penalty+E_count = -47311.64113288 eV  (n_scf = 11, accepted)
ramp step   5: up U = 1.5000 eV  F+E_penalty+E_count = -47310.52594657 eV  (n_scf = 11, accepted)
ramp step   6: up U = 2.2500 eV  F+E_penalty+E_count = -47308.87908839 eV  (n_scf = 12, accepted)
ramp step   7: up U = 3.0000 eV  F+E_penalty+E_count = -47307.26293495 eV  (n_scf = 12, accepted)
ramp step   8: up U = 3.5400 eV  F+E_penalty+E_count = -47306.11815986 eV  (n_scf = 11, accepted)

The routes to the ground state at that U, polymorph S1. Each is named for its start, which the run is free to leave. The fillings tried have the nominal charge's count of electrons, or one within an electron of it. Where none of them beat the state that the search began with, an element's lowest filling is that state's
route                          E (eV)        gap (eV)  moments (μB)
lowest of all                  -47306.11816  3.074     Cr +2.83,+2.83,+2.83,+2.83
each element's lowest filling  -47306.11816  3.073     Cr +2.83,+2.83,+2.83,+2.83
Our code's search              -47306.11816  3.075     Cr +2.83,+2.83,+2.83,+2.83
U-ramping                      -47306.11816  3.074     Cr +2.83,+2.83,+2.83,+2.83

Unlike fillings after relaxation of the cell and atoms in r²SCAN+U+D4, polymorph S1. The spin orders are calculated on filling 1
state      atoms  volume (Å³ an atom)  space group  E (eV)        gap (eV)  moments (μB)
filling 1  26     28.157               P-1          -47308.4329   2.947     Cr +2.86,+2.86,+2.86,+2.86
filling 2  26     27.87                P-1          -47303.36617  2.906     Cr +0.96,+0.96,+0.96,+0.96

The same in HSE06+D4, polymorph S1
state      E (eV)        gap (eV)  moments (μB)
filling 1  -47202.8717   4.02      Cr +2.79,+2.79,+2.78,+2.78
filling 2  -47198.39836  3.653     Cr +0.93,+0.93,+0.93,+0.93

The primitive cell to which the supercells and wavevectors below refer, and its spins, polymorph S1
a =   5.9847  -0.0012  -0.0031  (Å; length 5.985)
b =   0.0010  10.4164   0.0052  (Å; length 10.416)
c =   1.9746   0.0319  11.7427  (Å; length 11.908)
element  fractional position   moment (μB)
Cr       0.1120 0.6033 0.5004  +2.86
Cr       0.6120 0.4358 0.5004  +2.86
Cr       0.1122 0.9362 0.5003  +2.86
Cr       0.6121 0.1029 0.5002  +2.86

Collinear spin orders in r²SCAN+U, polymorph S1: the lowest 14 of 37, each against parallel spins in its own supercell (rows of the matrix on the primitive cell)
supercell    spins         above parallel (meV a primitive cell)  gap (eV)
100/010/002  uuuudddd      0.000                                  2.95
100/010/003  uuuuuuuudddd  0.000                                  2.95
100/020/001  uuuddddu      16.046                                 2.98
100/011/002  uuuddddu      16.094                                 2.98
300/010/001  uuuuududdddd  20.441                                 3.00
100/020/001  uuuudddd      28.161                                 2.98
100/011/002  uuuudddd      28.242                                 2.98
100/020/001  ududdudu      28.667                                 2.98
100/011/002  ududdudu      28.746                                 2.98
102/011/003  uuuddududdud  29.813                                 3.00
110/020/001  uuuudddd      30.337                                 3.03
110/020/001  ududdudu      30.346                                 3.03
101/010/002  ududdudu      30.669                                 3.03
101/010/002  uuuudddd      30.677                                 3.03

The order that is called the lowest from here on, polymorph S1
uuuu in 100/010/001

Heisenberg fit, E = −Σ J s·s′ over pairs of unit spins within 12.5 Å, polymorph S1: 37 orders, rms energy 48.366 meV, rms miss of an order that is left out 0.621 meV
pair   distance (Å)  pairs a cell  J (meV)  error (meV)
Cr–Cr  3.46–3.47     6             6.740    0.034
Cr–Cr  5.98–6.00     8             0.302    0.018
Cr–Cr  6.01–6.01     4             0.287    0.032
Cr–Cr  6.92–6.92     4             -0.069   0.024
Cr–Cr  6.95–6.95     2             -0.000   0.044
Cr–Cr  9.14–9.15     4             -0.077   0.029
Cr–Cr  9.17–9.18     8             -0.039   0.019
Cr–Cr  10.38–10.38   8             -0.008   0.019
Cr–Cr  10.42–10.42   4             -0.007   0.020
Cr–Cr  11.91–11.92   8             -0.007   0.016
Cr–Cr  11.97–11.97   4             0.003    0.032
Cr–Cr  12.01–12.01   8             -0.002   0.011
Cr–Cr  12.39–12.39   2             0.051    0.035
Cr–Cr  12.41–12.41   6             0.004    0.018
Cr–Cr  12.46–12.48   5             0.126    0.025
Cr–Cr  12.48–12.49   3             0.023    0.033

Our DFT code, HSE06, polymorph S1, the lowest order, run in supercell 100/010/002
Crystal: 52 atoms, lattice volume = 1464.189 Å³
Magnetization: 24.0000 μB (236.0000 up, 212.0000 down)
Absolute magnetization: 27.1216 μB (∫|ρ↑−ρ↓|, with the PAW one-centre terms)
E sigma→0 (E₀):  -94395.919640 eV

Our DFT code, HSE06, polymorph S1, a rival (uuuudddd in 100/010/002), run in supercell 100/010/002
Crystal: 52 atoms, lattice volume = 1464.189 Å³
Magnetization: 0.0000 μB (224.0000 up, 224.0000 down)
Absolute magnetization: 27.1220 μB (∫|ρ↑−ρ↓|, with the PAW one-centre terms)
E sigma→0 (E₀):  -94395.919642 eV

That rival above the lowest order, polymorph S1. It is the closest among the orders that fit one supercell with the lowest, kept their moments before the hybrid and differ from it in the fitted pairs' alignments. The hybrid's difference is rounded to a hundredth of a meV
functional  meV a primitive cell
r²SCAN+U    0.000
HSE06       -0.000

Classical Monte Carlo on the fitted couplings, without anisotropy, polymorph S1. The order parameter m is the root of the spins' share in their strongest wavevector, and the other columns are the largest cell's. χ is from the net moment's mean square with nothing subtracted, so in a cell with a net moment it grows with the cell
T (K)  m, 512 spins  m, 1440 spins  m, 3584 spins  C (k_B a spin)  χ (μB/T a spin)  net moment / saturation  wavevector
6.36   0.882         0.891          0.910          0.98            856              0.910                    0 0 0
8.44   0.845         0.858          0.780          1.08            475              0.780                    0 0 0
10.4   0.730         0.837          0.862          1.03            468              0.862                    0 0 0
13.8   0.763         0.739          0.704          0.94            236              0.704                    0 0 0
18.4   0.674         0.607          0.637          1.21            144              0.632                    0 0 0
22.7   0.612         0.557          0.636          1.19            118              0.636                    0 0 0
30.2   0.560         0.494          0.487          1.47            11.2             0.221                    0 0 0.125
40     0.456         0.365          0.287          1.84            4.88             0.159                    0 0 0.25
50     0.302         0.196          0.143          1.18            0.775            0.069                    0 0 0.125
65.7   0.211         0.139          0.095          0.69            0.203            0.042                    0 0 0.125
81.2   0.188         0.122          0.083          0.49            0.091            0.031                    0 0.125 0.25

Peaks in that Monte Carlo, polymorph S1
spins  peak of m's variance (K)  maximum of smoothed C (K)  its height (k_B a spin)
512    14.32                     43                         1.62
1440   20.2                      40                         1.57
3584   20.14                     40                         1.70
peak of m's variance for 8 sets of couplings drawn from the fit's errors, each cooled through half as many temperatures, 512 spins (K): 29.68, 26.73, 4.97, 5.81, 41.11, 17.84, 26.89, 27.31
their standard deviation (K): 12.34
m at the lowest temperature (1.78 K), from the smallest cell to the largest: 0.961, 0.953, 0.973
the largest cell's strongest wavevector at the 39 temperatures below the peak: 0 0 0 at 39
its highest m there: 0.973

The lowest order after its own relaxation in r²SCAN+U+D4, polymorph S1
state         atoms  volume (Å³ an atom)  space group  E (eV)       gap (eV)  moments (μB)
lowest order  26     28.157               P-1          -47308.4329  2.947     Cr +2.86,+2.86,+2.86,+2.86



Our DFT code, the lowest of the runs with spin–orbit coupling, polymorph S1. Fully relativistic potentials give this energy a zero of its own.
  R²SCAN+U gives a shell that isn't half full too little orbital moment, in an f shell by several times, so its orbital and total
  moments here are unreliable
Magnetization: |M| = 11.9970 μB,  M = (-0.5926, +0.0060, -11.9824) μB
E sigma→0 (E₀):  -47274.713018 eV
--- Hubbard shell moments (per corrected site; Tr N in electrons; μ in μ_B) ---
  shell 0 (Cr): Tr N=4.3767  μ_S=(-0.1537, +0.0016, -3.1072)  μ_L=(+0.0010, -0.0000, +0.0183)  μ=(-0.1527, +0.0015, -3.0889)
  shell 1 (Cr): Tr N=4.3766  μ_S=(-0.1537, +0.0016, -3.1073)  μ_L=(+0.0010, -0.0000, +0.0183)  μ=(-0.1527, +0.0015, -3.0890)
  shell 2 (Cr): Tr N=4.3775  μ_S=(-0.1536, +0.0016, -3.1054)  μ_L=(+0.0009, -0.0000, +0.0182)  μ=(-0.1527, +0.0015, -3.0872)
  shell 3 (Cr): Tr N=4.3774  μ_S=(-0.1536, +0.0016, -3.1055)  μ_L=(+0.0009, -0.0000, +0.0182)  μ=(-0.1527, +0.0015, -3.0873)



Peaks in that Monte Carlo, polymorph S1
spins  peak of m's variance (K)  maximum of smoothed C (K)  its height (k_B a spin)
512    16.81                     41.7                       1.53
1440   23.52                     41.7                       1.65
3584   28.69                     41.7                       1.52
peak of m's variance for 8 sets of couplings drawn from the fit's errors, each cooled through half as many temperatures, 512 spins (K): 29.21, 24.75, 10.24, 8.92, 37.34, 8.88, 37.62, 16.18
their standard deviation (K): 12.27
m at the lowest temperature (1.78 K), from the smallest cell to the largest: 0.978, 0.974, 0.979
the largest cell's strongest wavevector at the 43 temperatures below the peak: 0 0 0 at 43
its highest m there: 0.979

Our DFT code, high-frequency dielectric tensor by linear response in HSE06, polymorph S1, and the hybrid's share of exact exchange
  3.092    0.000   -0.001
  0.000    3.147    0.000
 -0.001    0.000    2.613
3 / trace = 3 / 8.853 = 0.339
Our DFT code warned that the k-mesh looks too coarse for this response.

On the structure relaxed in r2SCAN+EpsX+D4, polymorph S1 (26 atoms, P-1, 27.504 Å³ an atom). The gaps are between the points of a coarse k-mesh, and so are upper limits
method and order              E (eV)        gap (eV)  net moment (μB)  moments (μB)
r2SCAN+EpsX+D4, lowest order  -47304.98471  6.187     12.0             Cr +2.78,+2.78,+2.78,+2.78
HSE06+D4, lowest order        -47202.96684  4.119     12.0             Cr +2.75,+2.75,+2.75,+2.75

The lowest order's own cell after that relaxation, and its moments over 0.3 μB, polymorph S1
a =   5.9174  -0.0008  -0.0041  (Å; length 5.917)
b =   0.0016  10.3472   0.0018  (Å; length 10.347)
c =   1.9504   0.0280  11.6778  (Å; length 11.840)
element  fractional position   moment (μB)
Cr       0.1124 0.6037 0.5002  +2.78
Cr       0.6124 0.4359 0.5002  +2.78
Cr       0.1124 0.9362 0.5001  +2.78
Cr       0.6124 0.1034 0.5002  +2.77

Starting structure, polymorph S3, as r²SCAN+rVV10 relaxed it
atoms  volume (Å³ an atom)
52     27.710

Our DFT code, linear response in r²SCAN+U, polymorph S3, in a first state, with U in = Cr 4.0 eV, cell repeated 1×1×1
Crystal: 52 atoms, lattice volume = 1440.933 Å³
Cr (atom 40 and its equivalents): n₀ = 4.3861, χ₀ = -0.2870 eV⁻¹, χ = -0.1423 eV⁻¹, U = 3.543 eV
Cr (atom 41 and its equivalents): n₀ = 4.3905, χ₀ = -0.2866 eV⁻¹, χ = -0.1422 eV⁻¹, U = 3.543 eV
Cr (atom 42 and its equivalents): n₀ = 4.3861, χ₀ = -0.2870 eV⁻¹, χ = -0.1423 eV⁻¹, U = 3.543 eV
Cr (atom 43 and its equivalents): n₀ = 4.3892, χ₀ = -0.2867 eV⁻¹, χ = -0.1422 eV⁻¹, U = 3.545 eV
Cr (atom 44 and its equivalents): n₀ = 4.3861, χ₀ = -0.2870 eV⁻¹, χ = -0.1423 eV⁻¹, U = 3.543 eV
Cr (atom 45 and its equivalents): n₀ = 4.3893, χ₀ = -0.2867 eV⁻¹, χ = -0.1422 eV⁻¹, U = 3.545 eV
Cr (atom 46 and its equivalents): n₀ = 4.3861, χ₀ = -0.2870 eV⁻¹, χ = -0.1423 eV⁻¹, U = 3.543 eV
Cr (atom 47 and its equivalents): n₀ = 4.3904, χ₀ = -0.2866 eV⁻¹, χ = -0.1422 eV⁻¹, U = 3.543 eV

Our DFT code, linear response in r²SCAN+U, polymorph S3, in the lowest state of the search below, with U in = Cr 3.54 eV, cell repeated 1×1×1
Crystal: 52 atoms, lattice volume = 1440.933 Å³
Cr (atom 40 and its equivalents): n₀ = 4.3985, χ₀ = -0.2912 eV⁻¹, χ = -0.1436 eV⁻¹, U = 3.529 eV
Cr (atom 41 and its equivalents): n₀ = 4.4029, χ₀ = -0.2908 eV⁻¹, χ = -0.1435 eV⁻¹, U = 3.529 eV
Cr (atom 42 and its equivalents): n₀ = 4.3985, χ₀ = -0.2912 eV⁻¹, χ = -0.1436 eV⁻¹, U = 3.529 eV
Cr (atom 43 and its equivalents): n₀ = 4.4016, χ₀ = -0.2909 eV⁻¹, χ = -0.1435 eV⁻¹, U = 3.530 eV
Cr (atom 44 and its equivalents): n₀ = 4.3985, χ₀ = -0.2912 eV⁻¹, χ = -0.1436 eV⁻¹, U = 3.529 eV
Cr (atom 45 and its equivalents): n₀ = 4.4017, χ₀ = -0.2908 eV⁻¹, χ = -0.1435 eV⁻¹, U = 3.530 eV
Cr (atom 46 and its equivalents): n₀ = 4.3985, χ₀ = -0.2912 eV⁻¹, χ = -0.1436 eV⁻¹, U = 3.529 eV
Cr (atom 47 and its equivalents): n₀ = 4.4028, χ₀ = -0.2908 eV⁻¹, χ = -0.1435 eV⁻¹, U = 3.529 eV

U by element, polymorph S3. The U used comes from the state before the last search, as the mean over that element's sites, and the last column is how far it moves when recalculated in that search's lowest state
element  U used (eV)  from             change (eV)
Cr       3.54         linear response  -0.01

Occupation-matrix control in r²SCAN+U, polymorph S3, Cr with 3 electrons: 12 of 12 starts converged, and the lowest 10 end within 1 meV an ion of each other
above lowest (eV an ion)  gap (eV)  moments (μB)
0.0000                    3.06      Cr |m| 2.83 to 2.83

Our DFT code, U-ramping in r²SCAN+U, polymorph S3 (some columns)
ramp step   1: up U = 0.0000 eV  F+E_penalty+E_count = -94627.87859882 eV  (n_scf = 21, accepted)
ramp step   2: up U = 0.2500 eV  F+E_penalty+E_count = -94626.73185335 eV  (n_scf = 11, accepted)
ramp step   3: up U = 0.5000 eV  F+E_penalty+E_count = -94625.59232332 eV  (n_scf = 11, accepted)
ramp step   4: up U = 1.0000 eV  F+E_penalty+E_count = -94623.33462747 eV  (n_scf = 12, accepted)
ramp step   5: up U = 1.5000 eV  F+E_penalty+E_count = -94621.10502258 eV  (n_scf = 12, accepted)
ramp step   6: up U = 2.2500 eV  F+E_penalty+E_count = -94617.81247084 eV  (n_scf = 13, accepted)
ramp step   7: up U = 3.0000 eV  F+E_penalty+E_count = -94614.58135673 eV  (n_scf = 12, accepted)
ramp step   8: up U = 3.5400 eV  F+E_penalty+E_count = -94612.29269232 eV  (n_scf = 12, accepted)

The routes to the ground state at that U, polymorph S3. Each is named for its start, which the run is free to leave. The fillings tried have the nominal charge's count of electrons, or one within an electron of it. Where none of them beat the state that the search began with, an element's lowest filling is that state's
route                          E (eV)        gap (eV)  moments (μB)
lowest of all                  -94612.29269  3.063     Cr +2.83,+2.83,+2.83,+2.83,+2.83,+2.83,+2.83,+2.83
each element's lowest filling  -94612.29269  3.062     Cr +2.83,+2.83,+2.83,+2.83,+2.83,+2.83,+2.83,+2.83
Our code's search              -94612.29269  3.063     Cr +2.83,+2.83,+2.83,+2.83,+2.83,+2.83,+2.83,+2.83
U-ramping                      -94612.29269  3.063     Cr +2.83,+2.83,+2.83,+2.83,+2.83,+2.83,+2.83,+2.83

Unlike fillings after relaxation of the cell and atoms in r²SCAN+U+D4, polymorph S3. The spin orders are calculated on filling 1
state      atoms  volume (Å³ an atom)  space group  E (eV)        gap (eV)  moments (μB)
filling 1  52     28.754               C2/c         -94616.84472  2.952     Cr +2.86,+2.86,+2.86,+2.86,+2.86,+2.86,+2.86,+2.86
filling 2  52     28.518               C2/c         -94606.73099  2.797     Cr +0.96,+0.97,+0.96,+0.97,+0.96,+0.97,+0.96,+0.97

The same in HSE06+D4, polymorph S3
state      E (eV)        gap (eV)  moments (μB)
filling 1  -94405.79741  4.025     Cr +2.79,+2.78,+2.79,+2.78,+2.79,+2.78,+2.79,+2.78
filling 2  -94396.85985  3.421     Cr +0.92,+0.94,+0.92,+0.94,+0.93,+0.94,+0.93,+0.94

The primitive cell to which the supercells and wavevectors below refer, and its spins, polymorph S3
a =  10.3848   0.0002  -0.0048  (Å; length 10.385)
b =   0.0000  12.0297   0.0071  (Å; length 12.030)
c =   5.1941  -3.0711  11.9647  (Å; length 13.400)
element  fractional position   moment (μB)
Cr       0.5941 0.2893 0.4849  +2.86
Cr       0.4278 0.0393 0.4842  +2.86
Cr       0.9281 0.2894 0.4836  +2.86
Cr       0.0944 0.0393 0.4842  +2.86
Cr       0.5948 0.7894 0.4836  +2.86
Cr       0.4278 0.5393 0.4843  +2.86
Cr       0.9274 0.7893 0.4850  +2.86
Cr       0.0944 0.5393 0.4843  +2.86

Collinear spin orders in r²SCAN+U, polymorph S3: the lowest 14 of 33, each against parallel spins in its own supercell (rows of the matrix on the primitive cell)
supercell    spins             above parallel (meV a primitive cell)  gap (eV)
100/010/002  dddddddduuuuuuuu  0.003                                  2.95
100/010/002  ddddddddduuuuuuu  22.011                                 2.96
101/010/002  uuuduuuddddudddu  31.594                                 2.98
100/011/002  uuuuduuudddddddd  37.927                                 2.98
100/011/002  uuuuduuuddddudud  37.934                                 2.98
101/010/002  ududdduduuduuudu  38.446                                 2.98
101/011/002  dududduduuuduudu  54.479                                 3.00
100/010/001  uudduudd          62.183                                 3.02
101/010/002  dddduuuuuuuudddd  62.571                                 3.04
100/010/001  uuuudddd          63.280                                 3.02
100/010/001  ududdudu          63.288                                 3.02
100/010/002  duuudduuuudduudd  68.835                                 3.02
101/010/002  ududuudududuudud  69.107                                 3.02
100/010/001  ududdudd          76.114                                 3.00

The order that is called the lowest from here on, polymorph S3
uuuuuuuu in 100/010/001

Heisenberg fit, E = −Σ J s·s′ over pairs of unit spins within 12.5 Å, polymorph S3: 33 orders, rms energy 94.957 meV, rms miss of an order that is left out 0.560 meV
pair   distance (Å)  pairs a cell  J (meV)         error (meV)
Cr–Cr  3.46–3.47     12            6.830           0.019
Cr–Cr  6.00–6.02     22            0.314           0.013
Cr–Cr  6.02–6.02     2             0.272           0.064
Cr–Cr  6.92–6.94     12            -0.087          0.016
Cr–Cr  9.16–9.17     16            -0.001          0.012
Cr–Cr  9.18–9.19     8             not determined
Cr–Cr  10.38–10.38   8             0.002           0.011
Cr–Cr  10.41–10.41   16            -0.005          0.012
Cr–Cr  11.96–11.98   8             not determined
Cr–Cr  12.00–12.00   16            -0.005          0.008
Cr–Cr  12.03–12.03   8             0.005           0.012
Cr–Cr  12.45–12.47   16            -0.006          0.010
Cr–Cr  12.47–12.48   14            not determined
Cr–Cr  12.49–12.50   5             not determined

Our DFT code, HSE06, polymorph S3, the lowest order, run in supercell 100/010/002
Crystal: 104 atoms, lattice volume = 2990.465 Å³
Magnetization: 48.0000 μB (472.0000 up, 424.0000 down)
Absolute magnetization: 54.3332 μB (∫|ρ↑−ρ↓|, with the PAW one-centre terms)
E sigma→0 (E₀):  -188791.796387 eV

Our DFT code, HSE06, polymorph S3, a rival (dddddddduuuuuuuu in 100/010/002), run in supercell 100/010/002
Crystal: 104 atoms, lattice volume = 2990.465 Å³
Magnetization: 0.0000 μB (448.0000 up, 448.0000 down)
Absolute magnetization: 54.3333 μB (∫|ρ↑−ρ↓|, with the PAW one-centre terms)
E sigma→0 (E₀):  -188791.796392 eV

That rival above the lowest order, polymorph S3. It is the closest among the orders that fit one supercell with the lowest, kept their moments before the hybrid and differ from it in the fitted pairs' alignments. The hybrid's difference is rounded to a hundredth of a meV
functional  meV a primitive cell
r²SCAN+U    0.003
HSE06       -0.000



The lowest order after its own relaxation in r²SCAN+U+D4, polymorph S3
state         atoms  volume (Å³ an atom)  space group  E (eV)        gap (eV)  moments (μB)
lowest order  52     28.754               C2/c         -94616.84472  2.952     Cr +2.86,+2.86,+2.86,+2.86,+2.86,+2.86,+2.86,+2.86



Our DFT code, the lowest of the runs with spin–orbit coupling, polymorph S3. Fully relativistic potentials give this energy a zero of its own.
  R²SCAN+U gives a shell that isn't half full too little orbital moment, in an f shell by several times, so its orbital and total
  moments here are unreliable
Magnetization: |M| = 23.9941 μB,  M = (+0.0384, +0.5422, +23.9879) μB
E sigma→0 (E₀):  -94549.482108 eV
--- Hubbard shell moments (per corrected site; Tr N in electrons; μ in μ_B) ---
  shell 0 (Cr): Tr N=4.3751  μ_S=(+0.0050, +0.0703, +3.1105)  μ_L=(-0.0001, -0.0003, -0.0183)  μ=(+0.0049, +0.0700, +3.0922)
  shell 1 (Cr): Tr N=4.3786  μ_S=(+0.0050, +0.0703, +3.1091)  μ_L=(-0.0000, -0.0004, -0.0183)  μ=(+0.0049, +0.0699, +3.0908)
  shell 2 (Cr): Tr N=4.3750  μ_S=(+0.0050, +0.0703, +3.1106)  μ_L=(-0.0001, -0.0003, -0.0183)  μ=(+0.0049, +0.0700, +3.0923)
  shell 3 (Cr): Tr N=4.3774  μ_S=(+0.0050, +0.0703, +3.1094)  μ_L=(-0.0000, -0.0005, -0.0183)  μ=(+0.0049, +0.0698, +3.0912)
  shell 4 (Cr): Tr N=4.3751  μ_S=(+0.0050, +0.0703, +3.1106)  μ_L=(+0.0000, -0.0004, -0.0183)  μ=(+0.0050, +0.0700, +3.0923)
  (the other shells' lines are left out)



Our DFT code, high-frequency dielectric tensor by linear response in HSE06, polymorph S3, and the hybrid's share of exact exchange
  3.071    0.000   -0.006
  0.000    3.045    0.015
 -0.006    0.015    2.580
3 / trace = 3 / 8.696 = 0.345
Our DFT code warned that the k-mesh looks too coarse for this response.

On the structure relaxed in r2SCAN+EpsX+D4, polymorph S3 (52 atoms, C2/c, 27.982 Å³ an atom). The gaps are between the points of a coarse k-mesh, and so are upper limits
method and order              E (eV)        gap (eV)  net moment (μB)  moments (μB)
r2SCAN+EpsX+D4, lowest order  -94609.68833  6.251     24.0             Cr +2.78,+2.78,+2.78,+2.78,+2.78,+2.78,+2.78,+2.78
HSE06+D4, lowest order        -94405.9894   4.127     24.0             Cr +2.75,+2.75,+2.75,+2.75,+2.75,+2.75,+2.75,+2.75

The lowest order's own cell after that relaxation, and its moments over 0.3 μB, polymorph S3
a =  10.2697   0.0006  -0.0008  (Å; length 10.270)
b =   0.0006  11.9073   0.0071  (Å; length 11.907)
c =   5.1410  -3.0396  11.8969  (Å; length 13.312)
element  fractional position   moment (μB)
Cr       0.5941 0.2891 0.4848  +2.78
Cr       0.4278 0.0392 0.4843  +2.77
Cr       0.9280 0.2894 0.4837  +2.78
Cr       0.0944 0.0392 0.4842  +2.77
Cr       0.5946 0.7893 0.4838  +2.78
Cr       0.4277 0.5392 0.4843  +2.77
Cr       0.9275 0.7891 0.4848  +2.78
Cr       0.0943 0.5392 0.4842  +2.77

Starting structure, polymorph S5, as r²SCAN+rVV10 relaxed it
atoms  volume (Å³ an atom)
52     27.830

Our DFT code, linear response in r²SCAN+U, polymorph S5, in a first state, with U in = Cr 4.0 eV, cell repeated 1×1×1
Crystal: 52 atoms, lattice volume = 1447.181 Å³
Cr (atom 40 and its equivalents): n₀ = 4.3870, χ₀ = -0.2868 eV⁻¹, χ = -0.1423 eV⁻¹, U = 3.543 eV
Cr (atom 41 and its equivalents): n₀ = 4.3887, χ₀ = -0.2868 eV⁻¹, χ = -0.1423 eV⁻¹, U = 3.543 eV
Cr (atom 44 and its equivalents): n₀ = 4.3872, χ₀ = -0.2870 eV⁻¹, χ = -0.1423 eV⁻¹, U = 3.544 eV
Cr (atom 45 and its equivalents): n₀ = 4.3863, χ₀ = -0.2869 eV⁻¹, χ = -0.1423 eV⁻¹, U = 3.543 eV

Our DFT code, linear response in r²SCAN+U, polymorph S5, in the lowest state of the search below, with U in = Cr 3.54 eV, cell repeated 1×1×1
Crystal: 52 atoms, lattice volume = 1447.181 Å³
Cr (atom 40 and its equivalents): n₀ = 4.3994, χ₀ = -0.2910 eV⁻¹, χ = -0.1436 eV⁻¹, U = 3.530 eV
Cr (atom 41 and its equivalents): n₀ = 4.4011, χ₀ = -0.2910 eV⁻¹, χ = -0.1436 eV⁻¹, U = 3.529 eV
Cr (atom 44 and its equivalents): n₀ = 4.3996, χ₀ = -0.2912 eV⁻¹, χ = -0.1436 eV⁻¹, U = 3.530 eV
Cr (atom 45 and its equivalents): n₀ = 4.3987, χ₀ = -0.2911 eV⁻¹, χ = -0.1436 eV⁻¹, U = 3.529 eV

U by element, polymorph S5. The U used comes from the state before the last search, as the mean over that element's sites, and the last column is how far it moves when recalculated in that search's lowest state
element  U used (eV)  from             change (eV)
Cr       3.54         linear response  -0.01

Occupation-matrix control in r²SCAN+U, polymorph S5, Cr with 3 electrons: 12 of 12 starts converged, and the lowest 10 end within 1 meV an ion of each other
above lowest (eV an ion)  gap (eV)  moments (μB)
0.0000                    3.07      Cr |m| 2.83 to 2.83

Our DFT code, U-ramping in r²SCAN+U, polymorph S5 (some columns)
ramp step   1: up U = 0.0000 eV  F+E_penalty+E_count = -94627.88633001 eV  (n_scf = 20, accepted)
ramp step   2: up U = 0.2500 eV  F+E_penalty+E_count = -94626.73977011 eV  (n_scf = 11, accepted)
ramp step   3: up U = 0.5000 eV  F+E_penalty+E_count = -94625.60043563 eV  (n_scf = 11, accepted)
ramp step   4: up U = 1.0000 eV  F+E_penalty+E_count = -94623.34315741 eV  (n_scf = 12, accepted)
ramp step   5: up U = 1.5000 eV  F+E_penalty+E_count = -94621.11400094 eV  (n_scf = 12, accepted)
ramp step   6: up U = 2.2500 eV  F+E_penalty+E_count = -94617.82217042 eV  (n_scf = 13, accepted)
ramp step   7: up U = 3.0000 eV  F+E_penalty+E_count = -94614.59182720 eV  (n_scf = 12, accepted)
ramp step   8: up U = 3.5400 eV  F+E_penalty+E_count = -94612.30374508 eV  (n_scf = 12, accepted)

The routes to the ground state at that U, polymorph S5. Each is named for its start, which the run is free to leave. The fillings tried have the nominal charge's count of electrons, or one within an electron of it. Where none of them beat the state that the search began with, an element's lowest filling is that state's
route                          E (eV)        gap (eV)  moments (μB)
lowest of all                  -94612.30375  3.069     Cr +2.83,+2.83,+2.83,+2.83,+2.83,+2.83,+2.83,+2.83
each element's lowest filling  -94612.30374  3.068     Cr +2.83,+2.83,+2.83,+2.83,+2.83,+2.83,+2.83,+2.83
Our code's search              -94612.30375  3.069     Cr +2.83,+2.83,+2.83,+2.83,+2.83,+2.83,+2.83,+2.83
U-ramping                      -94612.30375  3.069     Cr +2.83,+2.83,+2.83,+2.83,+2.83,+2.83,+2.83,+2.83

Unlike fillings after relaxation of the cell and atoms in r²SCAN+U+D4, polymorph S5. The spin orders are calculated on filling 1
state      atoms  volume (Å³ an atom)  space group  E (eV)        gap (eV)  moments (μB)
filling 1  52     28.786               P2_1         -94616.83989  2.951     Cr +2.86,+2.86,+2.86,+2.86,+2.86,+2.86,+2.86,+2.86
filling 2  52     28.537               P2_1         -94606.7349   2.861     Cr +0.97,+0.96,+0.97,+0.96,+0.96,+0.97,+0.96,+0.97

The same in HSE06+D4, polymorph S5
state      E (eV)        gap (eV)  moments (μB)
filling 1  -94405.67566  4.033     Cr +2.79,+2.79,+2.79,+2.79,+2.78,+2.79,+2.78,+2.79
filling 2  -94396.7458   3.541     Cr +0.93,+0.93,+0.93,+0.93,+0.93,+0.94,+0.93,+0.94

The primitive cell to which the supercells and wavevectors below refer, and its spins, polymorph S5
a =  -0.0013 -10.4088  -0.0001  (Å; length 10.409)
b = -11.9759  -0.0014   0.0073  (Å; length 11.976)
c =   0.0921  -0.0002 -12.0084  (Å; length 12.009)
element  fractional position   moment (μB)
Cr       0.7499 0.4980 0.6260  +2.86
Cr       0.5839 0.4995 0.8755  +2.86
Cr       0.2499 0.5012 0.3744  +2.86
Cr       0.0839 0.4996 0.1249  +2.86
Cr       0.7507 0.4983 0.1258  +2.86
Cr       0.5834 0.4982 0.3751  +2.86
Cr       0.2507 0.5009 0.8746  +2.86
Cr       0.0834 0.5010 0.6253  +2.86

Collinear spin orders in r²SCAN+U, polymorph S5: the lowest 14 of 33, each against parallel spins in its own supercell (rows of the matrix on the primitive cell)
supercell    spins             above parallel (meV a primitive cell)  gap (eV)
100/020/001  uuuuuuuudddddddd  -0.001                                 2.96
100/020/001  dddddddduduuuuuu  21.893                                 2.96
110/020/001  dduudduuuudduudd  31.271                                 2.99
100/011/002  ddduuudduuudduuu  38.327                                 2.97
110/020/001  udddddddduuuduuu  52.088                                 2.99
100/011/002  uuuuduuuddddudud  52.803                                 2.98
100/010/001  uudduudd          62.425                                 3.04
100/010/001  uudddduu          62.760                                 3.01
100/010/001  ududdudu          63.615                                 3.01
100/010/001  uudduudu          74.771                                 3.00
110/020/001  uduuduuddudddduu  75.532                                 3.02
110/020/001  uuuududududdudud  82.920                                 3.00
100/011/002  uuuudddddddduuud  83.072                                 3.00
100/011/002  duuuddduuudduuud  84.199                                 3.00
